# Local structure and the atoms' vibrations: NaCr3Cl8O, polymorph F3

The nominal charges in NaCr3Cl8O are Na +1, Cr +3, Cl -1 and O -2.

Local structure and the atoms' vibrations of polymorph F3: near contacts, from the learned potential's harmonic phonons
Polymorph F3 is an ensemble of orderings, and the values are those of ordering S20 (P1, 26 atoms) alone. It stands for 74% of the weight at 300 K, which is its own and that of any other orderings that weren't calculated and are assigned to it. It is periodic, so disorder among the sites isn't included.
| Pair | Contacts in the primitive cell | Mean length (Å) | Static variance (Å²) | Thermal σ² at 20 K (Å²) | At 300 K | Range of lengths (Å) | Range of σ² at 300 K |
| --- | --- | --- | --- | --- | --- | --- | --- |
| Na–O | 2 | 2.214 | 0.0000 | 0.0048 | 0.0081 | 2.210 to 2.218 | 0.0079 to 0.0083 |
| Cl–O from 2.82 Å | 2 | 2.831 | 0.0001 | 0.0038 | 0.0058 | 2.819 to 2.843 | 0.0057 to 0.0060 |
| Cl–O from 3.08 Å | 12 | 3.128 | 0.0014 | 0.0052 | 0.0113 | 3.075 to 3.187 | 0.0106 to 0.0120 |
| Cr–O | 4 | 1.845 | 0.0001 | 0.0023 | 0.0026 | 1.836 to 1.854 | 0.0025 to 0.0027 |
| Na–Cl from 2.79 Å | 10 | 2.914 | 0.0092 | 0.0088 | 0.0339 | 2.790 to 3.133 | 0.0179 to 0.0564 |
| Na–Cl from 3.34 Å | 4 | 3.425 | 0.0038 | 0.0126 | 0.0632 | 3.337 to 3.488 | 0.0593 to 0.0656 |
| Cr–Cl | 32 | 2.366 | 0.0015 | 0.0027 | 0.0047 | 2.317 to 2.464 | 0.0038 to 0.0063 |

The atoms' vibrations in ordering S20, where β is the reduced partition function ratio for a nominal isotope one unit heavier than the element's mean mass
| Element | Kinetic energy at 300 K (meV) | Mean force constant (N/m) | 1000 ln β per mass unit at 300 K | At 600 K |
| --- | --- | --- | --- | --- |
| O | 54.62 | 226 | 36.05 | 9.82 |
| Na | 40.62 | 34 | 2.96 | 0.75 |
| Cl | 42.33 | 103 | 3.77 | 0.96 |
| Cr | 44.75 | 260 | 4.36 | 1.13 |

Limits and warnings
The motion is harmonic, so the peaks are symmetric. These values have no error bar of their own.
The potential has no spins, so magnetic order, its heat capacity and its coupling to the lattice are left out.
For Na in ordering S20 40% of the rms force isn't harmonic at 300 K, so that element's motion is rough from there.
For Na in ordering F3-7 44% of the rms force isn't harmonic at 300 K, so that element's motion is rough from there.
No separate long-range electric term is added to the phonons, so the splitting of longitudinal from transverse optical modes is missing at Γ and rough near it.
A shell ends at the widest gap in its distances that begins within 1.35 times the shortest. For loose contacts a small change of structure can move that end far, so their counts and means can't be compared between polymorphs. The Cl–O contacts stop at 3.187 Å, and the next is at 3.881 Å.

Wall time and hardware
The phonons, the pair distributions and the neutron spectra together, in the learned potential, for ordering S20 (26 atoms in the cell): 13 s on one H100 and 20 CPU cores, both shared with up to five other calculations.
The phonons, the pair distributions and the neutron spectra together, in the learned potential, for ordering F3-7 (52 atoms in the cell): 29 s on one H100 and 20 CPU cores, both shared with up to five other calculations.
